# A pull to the peak of the stress for S2: TlPPo3

Its self-consistent runs, the preliminary ones and those for corrections included. Energies and band edges depend on the program, functional, cutoff and k-points
| Program | Functional | Cutoff (eV) | Cell | Å³/atom | k-points | Energy (eV) | Pressure (GPa) | Largest force (eV/Å) |
| --- | --- | --- | --- | --- | --- | --- | --- | --- |
| Our DFT code | r2scan+rvv10 | 500 | Tl8P8Po24 | 34.294 | 19 | −503358.79270 | −0.962 | 0.0081 |
| Our DFT code | r2scan+rvv10 | 500 | Tl8P8Po24 | 34.174 | 19 | −503358.73245 | −0.009 | 0.0045 |
| Our DFT code | r2scan+rvv10 | 500 | Tl8P8Po24 | 34.197 | 38 | −503358.75510 | 0.000 | 0.0048 |
| Our DFT code | r2scan+rvv10 | 500 | Tl8P8Po24 | 34.346 | 31 | −503358.69716 | −0.231 | 0.0014 |
| Our DFT code | r2scan+rvv10 | 500 | Tl8P8Po24 | 34.690 | 31 | −503358.68098 | −0.514 | 0.0017 |
| Our DFT code | r2scan+rvv10 | 500 | Tl8P8Po24 | 34.690 | 31 | −503358.68192 | −0.480 | 0.0015 |
| Our DFT code | r2scan+rvv10 | 500 | Tl8P8Po24 | 34.344 | 31 | −503358.68608 | −0.212 | 0.0013 |
| Our DFT code | r2scan+rvv10 | 500 | Tl8P8Po24 | 34.344 | 31 | −503358.69288 | −0.229 | 0.0020 |
| Our DFT code | r2scan+rvv10 | 500 | Tl8P8Po24 | 34.344 | 31 | −503358.69328 | −0.227 | 0.0012 |
| Our DFT code | r2scan+rvv10 | 500 | Tl8P8Po24 | 34.401 | 31 | −503358.69796 | −0.278 | 0.0008 |
| Our DFT code | r2scan+rvv10 | 500 | Tl8P8Po24 | 34.991 | 31 | −503358.19096 | −0.951 | 0.0011 |
| Our DFT code | r2scan+rvv10 | 500 | Tl8P8Po24 | 35.111 | 31 | −503358.20210 | −1.009 | 0.0012 |
| Our DFT code | r2scan+rvv10 | 500 | Tl8P8Po24 | 35.104 | 31 | −503358.20359 | −1.009 | 0.0014 |
| Our DFT code | r2scan+rvv10 | 500 | Tl8P8Po24 | 36.010 | 31 | −503356.83009 | −1.644 | 0.0090 |
| Our DFT code | r2scan+rvv10 | 500 | Tl8P8Po24 | 35.934 | 31 | −503356.83157 | −1.600 | 0.0065 |
| Our DFT code | r2scan+rvv10 | 500 | Tl8P8Po24 | 36.727 | 31 | −503355.31722 | −1.770 | 0.0089 |
| Our DFT code | r2scan+rvv10 | 500 | Tl8P8Po24 | 36.451 | 31 | −503355.35014 | −1.557 | 0.0038 |
| Our DFT code | r2scan+rvv10 | 500 | Tl8P8Po24 | 36.440 | 31 | −503355.35078 | −1.559 | 0.0036 |
| Our DFT code | r2scan+rvv10 | 500 | Tl8P8Po24 | 35.523 | 31 | −503357.59211 | −1.354 | 0.0080 |
| Our DFT code | r2scan+rvv10 | 500 | Tl8P8Po24 | 35.564 | 31 | −503357.59170 | −1.380 | 0.0049 |
| Our DFT code | r2scan+rvv10 | 500 | Tl8P8Po24 | 36.194 | 31 | −503356.11094 | −1.690 | 0.0071 |
| Our DFT code | r2scan+rvv10 | 500 | Tl8P8Po24 | 36.056 | 31 | −503356.12015 | −1.577 | 0.0063 |
| Our DFT code | r2scan+rvv10 | 500 | Tl8P8Po24 | 36.047 | 31 | −503356.12054 | −1.580 | 0.0097 |
| Our DFT code | r2scan+rvv10 | 500 | Tl8P8Po24 | 35.750 | 31 | −503357.22446 | −1.503 | 0.0059 |
